# Powder patterns and thermal motion: KAsPo3, polymorph S7

DFT here is VASP in r²SCAN+rVV10.

The nominal charges in KAsPo3 are K +1, As +5 and Po -2.

Conventional cell of polymorph S7 in DFT, without thermal expansion
| Space group | a (Å) | b | c | α (°) | β | γ |
| --- | --- | --- | --- | --- | --- | --- |
| P1 | 6.450 | 7.064 | 9.661 | 103.3 | 99.1 | 114.0 |

Its highest X-ray peaks from 2θ = 3.1° to 70°, simulated for a wavelength of 1.5406 Å and lines 0.12° wide, each given by the reflection that adds the most at its top, and how far PET-MAD's own cell would shift that
| h k l | d (Å) | 2θ (°) | Peak's height (highest = 100) | Shift in 2θ (°) |
| --- | --- | --- | --- | --- |
| 0 1 0 | 6.098 | 14.51 | 52 | −0.54 |
| 1 −1 0 | 5.641 | 15.70 | 54 | 0.00 |
| 0 1 1 | 4.424 | 20.05 | 95 | −0.90 |
| −2 1 1 | 3.154 | 28.27 | 100 | −0.48 |
| 0 1 −3 | 3.132 | 28.48 | 96 | 0.13 |
| 0 2 −2 | 3.026 | 29.50 | 66 | −0.12 |

Mean square displacements in S7 at 300 K, in PET-MAD (Å²)
| K | As | Po |
| --- | --- | --- |
| 0.0760 | 0.0299 | 0.0338 |

Limits and warnings
Texture, absorption, anomalous scattering and diffuse scattering are left out.
No thermal expansion could be calculated for S7, so its cell is the static one, and a warm sample's lines would shift.
With the force constants interpolated between the supercell's own wave vectors, S7 has imaginary modes down to 0.47i THz, which are left out of any sum that meets them. At q = (1/2, 0, 0) in the conventional cell's reciprocal axes, interpolation gives 0.47i THz, and a supercell that holds that wave vector gives 0.14 THz. So that mode is an artefact of the interpolation. False softness tends to overstate the atoms' thermal motion, and makes other values that hang on the lowest modes less sure.
In S7 41% of the rms force at 300 K isn't harmonic, so its values at that temperature and above are rough.
No separate long-range electric term is added to the phonons, so the splitting of longitudinal from transverse optical modes is missing at Γ and rough near it.
No neutron scattering length is tabulated for Po in pymatgen, so there is no neutron pattern.

Potential
The potential here is PET-MAD (pet-mad-s v1.6.0), an open one that learned r²SCAN and covers these elements. It has no spin–orbit coupling, and no bar covers that. Po is given a mass of 208.98, and the heat and damage of radioactive decay are left out.
